# A shear to the peak of the stress for S8: Bi3SbW3I32

Its self-consistent runs, the preliminary ones and those for corrections included. Energies and band edges depend on the cutoff and k-points, and different programs and functionals share no zero. A gap that is reported also takes in k-points off these meshes
| Program | Functional | Cutoff (eV) | Cell | Å³/atom | k-points | Energy (eV) | Band edges on its mesh (eV) | Pressure (GPa) | Largest force (eV/Å) |
| --- | --- | --- | --- | --- | --- | --- | --- | --- | --- |
| Our DFT code | r2scan+rvv10 | 500 | Bi3W3Sb1I32 | 41.014 | 7 | −315741.96885 | 5.2362 5.5118 | 0.000 | 0.0026 |
| Our DFT code | r2scan+rvv10 | 500 | Bi3W3Sb1I32 | 41.014 | 20 | −315741.97103 | 5.2413 5.5117 | −0.001 | 0.0060 |
| Our DFT code | r2scan+rvv10 | 500 | Bi3W3Sb1I32 | 41.014 | 22 | −315741.97212 | 5.2411 5.5121 | −0.001 | 0.0056 |
| Our DFT code | r2scan+rvv10 | 500 | Bi3W3Sb1I32 | 41.014 | 14 | −315741.96971 | 5.2402 5.6050 | −0.004 | 0.0012 |
| Our DFT code | r2scan+rvv10 | 500 | Bi3W3Sb1I32 | 41.424 | 14 | −315741.95737 | 5.0875 5.4825 | −0.125 | 0.0017 |
| Our DFT code | r2scan+rvv10 | 500 | Bi3W3Sb1I32 | 41.424 | 14 | −315741.95981 | 5.1018 5.4857 | −0.121 | 0.0012 |
| Our DFT code | r2scan+rvv10 | 500 | Bi3W3Sb1I32 | 41.424 | 14 | −315741.95882 | 5.1164 5.4722 | −0.113 | 0.0017 |
| Our DFT code | r2scan+rvv10 | 500 | Bi3W3Sb1I32 | 41.014 | 14 | −315741.96672 | 5.2398 5.6042 | −0.001 | 0.0016 |
| Our DFT code | r2scan+rvv10 | 500 | Bi3W3Sb1I32 | 41.014 | 14 | −315741.96833 | 5.2398 5.6044 | 0.002 | 0.0009 |
| Our DFT code | r2scan+rvv10 | 500 | Bi3W3Sb1I32 | 41.002 | 14 | −315741.96979 | 5.2459 5.6085 | 0.001 | 0.0011 |
| Our DFT code | r2scan+rvv10 | 500 | Bi3W3Sb1I32 | 40.967 | 14 | −315741.94754 | 5.2607 5.6156 | 0.016 | 0.0014 |
| Our DFT code | r2scan+rvv10 | 500 | Bi3W3Sb1I32 | 41.029 | 14 | −315741.94788 | 5.2394 5.5961 | −0.001 | 0.0012 |
| Our DFT code | r2scan+rvv10 | 500 | Bi3W3Sb1I32 | 41.063 | 14 | −315741.87264 | 5.2343 5.5871 | 0.025 | 0.0005 |
| Our DFT code | r2scan+rvv10 | 500 | Bi3W3Sb1I32 | 41.156 | 14 | −315741.87331 | 5.2050 5.5576 | 0.001 | 0.0017 |
| Our DFT code | r2scan+rvv10 | 500 | Bi3W3Sb1I32 | 41.284 | 14 | −315741.84329 | 5.1527 5.5002 | 0.003 | 0.0014 |
| Our DFT code | r2scan+rvv10 | 500 | Bi3W3Sb1I32 | 41.326 | 14 | −315741.85300 | 5.1225 5.4856 | −0.017 | 0.0007 |
| Our DFT code | r2scan+rvv10 | 500 | Bi3W3Sb1I32 | 41.280 | 14 | −315741.85399 | 5.1335 5.4965 | −0.002 | 0.0018 |
| Our DFT code | r2scan+rvv10 | 500 | Bi3W3Sb1I32 | 41.275 | 14 | −315741.85404 | 5.1361 5.4977 | −0.000 | 0.0004 |
| Our DFT code | r2scan+rvv10 | 500 | Bi3W3Sb1I32 | 41.092 | 14 | −315741.91676 | 5.2215 5.5756 | −0.006 | 0.0012 |
| Our DFT code | r2scan+rvv10 | 500 | Bi3W3Sb1I32 | 41.072 | 14 | −315741.91677 | 5.2281 5.5821 | −0.000 | 0.0004 |
| Our DFT code | r2scan+rvv10 | 500 | Bi3W3Sb1I32 | 41.220 | 14 | −315741.85313 | 5.1797 5.5321 | 0.019 | 0.0006 |
| Our DFT code | r2scan+rvv10 | 500 | Bi3W3Sb1I32 | 41.339 | 14 | −315741.86468 | 5.1301 5.4917 | −0.018 | 0.0005 |
| Our DFT code | r2scan+rvv10 | 500 | Bi3W3Sb1I32 | 41.294 | 14 | −315741.86575 | 5.1414 5.5026 | −0.002 | 0.0016 |
| Our DFT code | r2scan+rvv10 | 500 | Bi3W3Sb1I32 | 41.287 | 14 | −315741.86578 | 5.1441 5.5050 | 0.000 | 0.0010 |
| Our DFT code | r2scan+rvv10 | 500 | Bi3W3Sb1I32 | 41.114 | 14 | −315741.89638 | 5.2165 5.5694 | −0.001 | 0.0020 |
| Our DFT code | r2scan+rvv10 | 500 | Bi3W3Sb1I32 | 41.199 | 14 | −315741.84850 | 5.1930 5.5467 | 0.008 | 0.0006 |
| Our DFT code | r2scan+rvv10 | 500 | Bi3W3Sb1I32 | 41.237 | 14 | −315741.84859 | 5.1815 5.5351 | 0.000 | 0.0005 |
